# A swap for F1-1: MnSn4HN3

Its self-consistent runs, the preliminary ones and those for corrections included. Energies and band edges depend on the cutoff and k-points, and different programs and functionals share no zero
| Program | Functional | Cutoff (eV) | Cell | Å³/atom | k-points | Energy (eV) | Pressure (GPa) | Largest force (eV/Å) |
| --- | --- | --- | --- | --- | --- | --- | --- | --- |
| Our DFT code | r2scan+rvv10 (spin) | 500 | Mn2Sn8N6H2 | 17.128 | 14 | −58439.71498 | −0.900 | 0.3361 |
| Our DFT code | r2scan+rvv10 (spin) | 500 | Mn2Sn8N6H2 | 17.018 | 45 | −58439.74294 | −0.001 | 0.0043 |
| Our DFT code | r2scan+rvv10 (spin) | 500 | Mn2Sn8N6H2 | 17.018 | 93 | −58439.74360 | 0.003 | 0.0088 |
| Our DFT code | r2scan+rvv10 (spin) | 500 | Sn32Mn8N24H8 | 17.018 | 10 | −233758.27318 | 0.088 | 0.0145 |
| Our DFT code | r2scan+rvv10 (spin) | 500 | Sn32Mn8N24H8 | 17.018 | 10 | −233758.15254 | 0.165 | 0.3782 |
| Our DFT code | r2scan+rvv10 (spin) | 500 | Sn32Mn8N24H8 | 17.018 | 10 | −233758.68820 | 0.191 | 0.0212 |
| Our DFT code | r2scan+rvv10 (spin) | 500 | Sn32Mn8N24H8 | 17.018 | 10 | −233758.55343 | 0.264 | 0.4846 |
| Our DFT code | r2scan+rvv10 (spin) | 500 | Sn32Mn8N24H8 | 17.018 | 10 | −233758.61921 | 0.126 | 0.0200 |
| Our DFT code | r2scan+rvv10 (spin) | 500 | Sn32Mn8N24H8 | 17.018 | 10 | −233758.49648 | 0.206 | 0.3899 |
| Our DFT code | r2scan+rvv10 (spin) | 500 | Mn2Sn8N6H2 | 17.018 | 144 | −58439.74477 | 0.019 | 0.0174 |
| Our DFT code | r2scan+rvv10 (spin) | 500 | Mn2Sn8N6H2 | 17.018 | 93 | −58439.74360 |  |  |
| Our DFT code | r2scan+rvv10 (spin) | 500 | Mn2Sn8N6H2 | 17.018 | 34 | −58439.74767 | 0.008 | 0.0274 |
| Our DFT code | r2scan+rvv10 (spin) | 500 | Sn32Mn8N24H8 | 17.018 | 61 | −233758.68781 | 0.202 | 0.0320 |
| Our DFT code | r2scan+rvv10 (spin) | 500 | Sn32Mn8N24H8 | 17.018 | 61 | −233758.61504 | 0.138 | 0.0273 |
| Our DFT code | r2scan+rvv10 (spin) | 500 | Mn8Sn32N24H8 | 17.018 | 10 | −233758.99150 | 0.035 | 0.0082 |
